# A shear to the peak of the stress for S1: SrVPo3

Its self-consistent runs, the preliminary ones and those for corrections included. Energies and band edges depend on the program, functional, cutoff and k-points. This build of our DFT code has its own zero of energy, so its totals and levels can't be compared with an earlier build's, and its gaps can differ too
| Program | Functional | Cutoff (eV) | Cell | Å³/atom | k-points | Energy (eV) | Pressure (GPa) | Largest force (eV/Å) |
| --- | --- | --- | --- | --- | --- | --- | --- | --- |
| Our DFT code | r2scan+rvv10 (spin) | 500 | Sr4V4Po12 | 33.381 | 10 | −49.94953 | −0.160 | 0.3384 |
| Our DFT code | r2scan+rvv10 (spin) | 500 | Sr4V4Po12 | 33.193 | 38 | −50.04038 | 0.000 | 0.0002 |
| Our DFT code | r2scan+rvv10 (spin) | 500 | Sr4V4Po12 | 33.196 | 74 | −50.04093 | −0.002 | 0.0049 |
| Our DFT code | r2scan+rvv10 (spin) | 500 | Sr4V4Po12 | 33.196 | 61 | −50.04115 | 0.017 | 0.0010 |
| Our DFT code | r2scan+rvv10 (spin) | 500 | Sr4V4Po12 | 33.528 | 61 | −50.02695 | −0.326 | 0.0011 |
| Our DFT code | r2scan+rvv10 (spin) | 500 | Sr4V4Po12 | 33.528 | 61 | −50.02909 | −0.324 | 0.0010 |
| Our DFT code | r2scan+rvv10 (spin) | 500 | Sr4V4Po12 | 33.528 | 61 | −50.03628 | −0.180 | 0.0012 |
| Our DFT code | r2scan+rvv10 (spin) | 500 | Sr4V4Po12 | 33.196 | 61 | −50.03722 | 0.020 | 0.0011 |
| Our DFT code | r2scan+rvv10 (spin) | 500 | Sr4V4Po12 | 33.196 | 61 | −50.04080 | 0.016 | 0.0014 |
| Our DFT code | r2scan+rvv10 (spin) | 500 | Sr4V4Po12 | 33.225 | 61 | −50.04126 | 0.000 | 0.0022 |
| Our DFT code | r2scan+rvv10 (spin) | 500 | Sr4V4Po12 | 33.312 | 61 | −50.03114 | 0.047 | 0.0005 |
| Our DFT code | r2scan+rvv10 (spin) | 500 | Sr4V4Po12 | 33.370 | 61 | −50.03171 | −0.004 | 0.0007 |
| Our DFT code | r2scan+rvv10 (spin) | 500 | Sr4V4Po12 | 33.361 | 61 | −50.03173 | −0.001 | 0.0016 |
| Our DFT code | r2scan+rvv10 (spin) | 500 | Sr4V4Po12 | 33.255 | 61 | −50.03886 | 0.009 | 0.0011 |
| Our DFT code | r2scan+rvv10 (spin) | 500 | Sr4V4Po12 | 33.261 | 61 | −50.03890 | −0.001 | 0.0005 |
| Our DFT code | r2scan+rvv10 (spin) | 500 | Sr4V4Po12 | 33.296 | 61 | −50.03564 | 0.006 | 0.0010 |
| Our DFT code | r2scan+rvv10 (spin) | 500 | Sr4V4Po12 | 33.307 | 61 | −50.03566 | −0.000 | 0.0006 |
| Our DFT code | r2scan+rvv10 (spin) | 500 | Sr4V4Po12 | 33.353 | 61 | −50.03174 | 0.005 | 0.0008 |
| Our DFT code | r2scan+rvv10 (spin) | 500 | Sr4V4Po12 | 33.362 | 61 | −50.03174 | −0.000 | 0.0004 |
| Our DFT code | r2scan+rvv10 (spin) | 500 | Sr4V4Po12 | 33.417 | 61 | −50.02738 | 0.004 | 0.0006 |
| Our DFT code | r2scan+rvv10 (spin) | 500 | Sr4V4Po12 | 33.422 | 61 | −50.02738 | −0.000 | 0.0004 |
| Our DFT code | r2scan+rvv10 (spin) | 500 | Sr4V4Po12 | 33.483 | 61 | −50.02276 | 0.001 | 0.0005 |
| Our DFT code | r2scan+rvv10 (spin) | 500 | Sr4V4Po12 | 33.544 | 61 | −50.01803 | 0.003 | 0.0006 |
| Our DFT code | r2scan+rvv10 (spin) | 500 | Sr4V4Po12 | 33.551 | 61 | −50.01804 | −0.000 | 0.0004 |
| Our DFT code | r2scan+rvv10 (spin) | 500 | Sr4V4Po12 | 33.620 | 61 | −50.01332 | −0.004 | 0.0007 |
| Our DFT code | r2scan+rvv10 (spin) | 500 | Sr4V4Po12 | 33.614 | 61 | −50.01333 | −0.001 | 0.0012 |
| Our DFT code | r2scan+rvv10 (spin) | 500 | Sr4V4Po12 | 33.677 | 61 | −50.00871 | −0.002 | 0.0007 |
| Our DFT code | r2scan+rvv10 (spin) | 500 | Sr4V4Po12 | 33.740 | 61 | −50.00424 | −0.006 | 0.0006 |
| Our DFT code | r2scan+rvv10 (spin) | 500 | Sr4V4Po12 | 33.730 | 61 | −50.00427 | 0.000 | 0.0017 |
